# HSE06 in a strained film for S1: LiSn2Pd2Cl9

Its self-consistent runs, the preliminary ones and those for corrections included. Energies and band edges depend on the cutoff and k-points, and different programs and functionals share no zero. A gap that is reported also takes in k-points off these meshes
| Program | Functional | Cutoff (eV) | Cell | Å³/atom | k-points | Energy (eV) | Band edges on its mesh (eV) | Pressure (GPa) | Largest force (eV/Å) |
| --- | --- | --- | --- | --- | --- | --- | --- | --- | --- |
| Our DFT code | r2scan+rvv10 | 500 | Li1Pd2Sn2Cl9 | 26.305 | 62 | −36007.27081 | 3.4525 4.8481 | −0.015 | 0.0025 |
| Our DFT code | r2scan+rvv10 | 500 | Li1Pd2Sn2Cl9 | 26.569 | 62 | −36007.26860 | 3.3437 4.7394 | −0.122 | 0.0013 |
| Our DFT code | r2scan+rvv10 | 500 | Li1Pd2Sn2Cl9 | 26.569 | 62 | −36007.26815 | 3.3120 4.7401 | −0.132 | 0.0003 |
| Our DFT code | r2scan+rvv10 | 500 | Li1Pd2Sn2Cl9 | 26.569 | 62 | −36007.26798 | 3.3489 4.7418 | −0.133 | 0.0015 |
| Our DFT code | r2scan+rvv10 | 500 | Li1Pd2Sn2Cl9 | 26.305 | 62 | −36007.26925 | 3.4581 4.8546 | −0.021 | 0.0016 |
| Our DFT code | r2scan+rvv10 | 500 | Li1Pd2Sn2Cl9 | 26.305 | 62 | −36007.26952 | 3.4495 4.8549 | 0.018 | 0.0022 |
| Our DFT code | r2scan+rvv10 | 500 | Li1Pd2Sn2Cl9 | 26.305 | 62 | −36007.26906 | 3.4329 4.8487 | −0.013 | 0.0017 |
| Our DFT code | r2scan+rvv10 | 500 | Li1Pd2Sn2Cl9 | 26.130 | 62 | −36007.26965 | 3.5411 4.9212 | 0.083 | 0.0016 |
| Our DFT code | r2scan+rvv10 | 500 | Li1Pd2Sn2Cl9 | 26.481 | 62 | −36007.26875 | 3.3637 4.7757 | −0.104 | 0.0015 |
| Our DFT code | r2scan+rvv10 | 500 | Li1Pd2Sn2Cl9 | 26.133 | 62 | −36007.26965 | 3.5398 4.9201 | 0.082 | 0.0016 |
| Our DFT code | r2scan+rvv10 | 500 | Li1Pd2Sn2Cl9 | 26.478 | 62 | −36007.26875 | 3.3649 4.7768 | −0.103 | 0.0015 |
| Our DFT code | hse06 | 500 | Li1Pd2Sn2Cl9 | 26.305 | 18 | −35946.75440 | 2.7597 5.2185 |  |  |
| Our DFT code | r2scan+rvv10 | 500 | Li1Pd2Sn2Cl9 | 26.133 | 18 | −36007.26962 | 3.5399 4.9201 |  |  |
| Our DFT code | r2scan+rvv10 | 500 | Li1Pd2Sn2Cl9 | 26.305 | 18 | −36007.27080 | 3.4526 4.8481 |  |  |
| Our DFT code | r2scan+rvv10 | 500 | Li1Pd2Sn2Cl9 | 26.478 | 18 | −36007.26875 | 3.3653 4.7768 |  |  |
| Our DFT code | hse06 | 500 | Li1Pd2Sn2Cl9 | 26.133 | 18 | −35946.73368 | 2.8475 5.2918 |  |  |
| Our DFT code | hse06 | 500 | Li1Pd2Sn2Cl9 | 26.305 | 18 | −35946.75482 | 2.7599 5.2205 |  |  |
| Our DFT code | hse06 | 500 | Li1Pd2Sn2Cl9 | 26.478 | 18 | −35946.77259 | 2.6723 5.1497 |  |  |
